# More states and competing phases in DFT: CsAl3HgH12

DFT here is VASP in r²SCAN+rVV10.

H, as DFT relaxed it:
I4/mmm; a 3.337, b 3.337, c 4.481, α 90.0, β 90.0, γ 90.0
H 4e 0.000 0.000 0.917
H–H contacts of 0.74 Å.

The relaxation of H on the coarser k-mesh, printed by the script:
step  energy/eV  volume/Å³  force/(eV/Å)  pressure/GPa  cycles
   1   -6.82535      23.56        0.0418        -0.071       6
   2   -6.82517     23.091        0.0496        -0.036       6
   3   -6.82555     24.623        0.0082        -0.163       8
   4   -6.82559     25.058        0.0033        -0.183      10
   5   -6.82563     25.383        0.0002        -0.197       8
   6   -6.82574     25.602        0.0082        -0.185       7
   7   -6.82579     25.501             0          -0.2       7
   8   -6.82585     25.142        0.0129        -0.216       7
   9   -6.82586     24.956        0.0004         -0.19       6

VASP's OSZICAR for H, on the final 12×12×14 k-mesh:
       N       E                     dE             d eps       ncg     rms          rms(c)
DAV:   1    -0.682567062183E+01   -0.68257E+01   -0.37428E-02 14716   0.824E-01    0.790E-02
DAV:   2    -0.682577607985E+01   -0.10546E-03   -0.33707E-04 18918   0.681E-02    0.543E-02
DAV:   3    -0.682588350008E+01   -0.10742E-03   -0.19390E-04 15118   0.629E-02    0.107E-02
DAV:   4    -0.682587500571E+01    0.84944E-05   -0.16418E-05 15070   0.179E-02    0.649E-03
DAV:   5    -0.682587942210E+01   -0.44164E-05   -0.47685E-06 16522   0.105E-02    0.102E-03
DAV:   6    -0.682587900445E+01    0.41765E-06   -0.10377E-07 16858   0.145E-03
   1 F= -.68258790E+01 E0= -.68258790E+01  d E =-.757500E-16

CsHg13, as DFT relaxed it:
Fm-3c; a 14.714, b 14.714, c 14.714, α 90.0, β 90.0, γ 90.0
Cs 8a 0.750 0.750 0.750
Hg 8b 0.000 0.000 0.000
Hg 96i 0.180 0.122 0.000
Cs has 24 neighbours at 4.26 Å; Hg has 11 or 12 neighbours at 3.03–4.26 Å.

The relaxation of CsHg13 on the coarser k-mesh, printed by the script:
step    energy/eV  volume/Å³  force/(eV/Å)  pressure/GPa  cycles
   1    -1320.459    840.293        0.0464        -0.874       9
   2  -1320.54872    823.599        0.0416         -0.51      11
   3  -1320.61838    796.478         0.008         0.099      14

VASP's OSZICAR for CsHg13, on the final 4×4×4 k-mesh:
       N       E                     dE             d eps       ncg     rms          rms(c)
DAV:   1    -0.132100263438E+04   -0.13210E+04   -0.91105E+00  6256   0.154E+01    0.413E+00
DAV:   2    -0.132075681336E+04    0.24582E+00   -0.13442E+00  7672   0.530E+00    0.180E+00
DAV:   3    -0.132074327569E+04    0.13538E-01   -0.11780E-01  7136   0.115E+00    0.898E-01
DAV:   4    -0.132074216751E+04    0.11082E-02   -0.73322E-03  6720   0.504E-01    0.504E-01
DAV:   5    -0.132074157295E+04    0.59457E-03   -0.35329E-03  6568   0.173E-01    0.106E-01
DAV:   6    -0.132074164582E+04   -0.72872E-04   -0.34490E-04  6208   0.706E-02    0.620E-02
DAV:   7    -0.132074167968E+04   -0.33858E-04   -0.22958E-05  3432   0.235E-02    0.135E-02
DAV:   8    -0.132074169430E+04   -0.14620E-04   -0.68304E-06  2808   0.146E-02    0.502E-03
DAV:   9    -0.132074169435E+04   -0.53420E-07   -0.36550E-06  2704   0.115E-02
   1 F= -.13207417E+04 E0= -.13207275E+04  d E =-.283283E-01
